# Searches of neighbouring compositions: KV12Ag2Au9O36

DFT here is VASP in r²SCAN+rVV10. “The potential” is a learned interatomic potential.

V4AgAuO12, as DFT relaxed it:
P21/c; a 9.545, b 3.593, c 14.966, α 90.0, β 116.0, γ 90.0
V 4e 0.611 0.156 0.334
V 4e 0.881 0.530 0.666
Ag 2c 0.000 0.000 0.500
Au 2b 0.500 0.000 0.000
O 4e 0.788 0.362 0.849
O 4e 0.922 0.030 0.707
O 4e 0.547 0.662 0.305
O 4e 0.622 0.181 0.453
O 4e 0.911 0.522 0.568
O 4e 0.684 0.543 0.630
V has 5 O at 1.61–2.00 Å, not counting any longer bonds; Ag has 6 O at 2.33–2.45 Å; Au has 4 O at 1.97 Å.

The relaxation of V4AgAuO12 on the coarser k-mesh, printed by the script:
step   energy/eV  volume/Å³  force/(eV/Å)  pressure/GPa  cycles
   1  -473.54956    470.276         0.269        -0.886      16
   2  -473.56288    461.207        0.2562        -0.207      14
   3  -473.58866    460.042        0.1188         0.193      15
   4  -473.60315    460.809        0.0726         0.225      15
   5  -473.61128     462.26        0.0509         -0.18      14
   6   -473.6135    461.293        0.0101        -0.052      14

VASP's OSZICAR for V4AgAuO12, on the final 7×3×2 k-mesh:
       N       E                     dE             d eps       ncg     rms          rms(c)
DAV:   1    -0.483959490036E+03   -0.48396E+03   -0.19809E+01 12120   0.805E+01    0.208E+01
DAV:   2    -0.484041415990E+03   -0.81926E-01   -0.28272E+01 11864   0.106E+02    0.324E+01
DAV:   3    -0.474012030993E+03    0.10029E+02   -0.11159E+01 12024   0.842E+01    0.494E+00
DAV:   4    -0.473768879986E+03    0.24315E+00   -0.25362E+00 12528   0.119E+01    0.401E+00
DAV:   5    -0.473688000718E+03    0.80879E-01   -0.27997E-01 12520   0.411E+00    0.256E+00
DAV:   6    -0.473680929262E+03    0.70715E-02   -0.94512E-02 12144   0.415E+00    0.171E+00
DAV:   7    -0.473627537748E+03    0.53392E-01   -0.74555E-02 12752   0.480E+00    0.108E+00
DAV:   8    -0.473627631377E+03   -0.93628E-04   -0.54514E-02 12624   0.156E+00    0.959E-01
DAV:   9    -0.473630543148E+03   -0.29118E-02   -0.65795E-03 12920   0.630E-01    0.106E+00
DAV:  10    -0.473631000753E+03   -0.45760E-03   -0.14508E-03 11360   0.237E-01    0.105E+00
DAV:  11    -0.473629707152E+03    0.12936E-02   -0.64886E-04 10832   0.212E-01    0.921E-01
DAV:  12    -0.473622214002E+03    0.74932E-02   -0.75939E-03 12224   0.108E+00    0.500E-01
DAV:  13    -0.473621882443E+03    0.33156E-03   -0.17912E-03 12408   0.288E-01    0.420E-01
DAV:  14    -0.473621750345E+03    0.13210E-03   -0.21964E-04  9736   0.105E-01    0.367E-01
DAV:  15    -0.473621486019E+03    0.26433E-03   -0.30296E-04 11800   0.163E-01    0.247E-01
DAV:  16    -0.473621285605E+03    0.20041E-03   -0.41344E-04 11880   0.202E-01    0.106E-01
DAV:  17    -0.473621279679E+03    0.59268E-05   -0.11051E-04  8848   0.963E-02    0.576E-02
DAV:  18    -0.473621280347E+03   -0.66821E-06   -0.16322E-05  5360   0.525E-02
   1 F= -.47362128E+03 E0= -.47362128E+03  d E =-.341699E-12

KV4AuO12, as DFT relaxed it:
P-1; a 3.615, b 7.332, c 9.443, α 96.7, β 99.6, γ 92.8
K 1f 0.500 0.000 0.500
V 2i 0.335 0.322 0.245
V 2i 0.834 0.644 0.191
Au 1a 0.000 0.000 0.000
O 2i 0.421 0.335 0.416
O 2i 0.796 0.762 0.041
O 2i 0.265 0.083 0.199
O 2i 0.919 0.787 0.335
O 2i 0.821 0.376 0.205
O 2i 0.329 0.572 0.180
K has 8 O at 2.68–2.97 Å; V has 5 O at 1.58–2.00 Å, not counting any longer bonds; Au has 4 O at 1.97 Å.

The relaxation of KV4AuO12 on the coarser k-mesh, printed by the script:
step   energy/eV  volume/Å³  force/(eV/Å)  pressure/GPa  cycles
   1  -229.67734      243.7        0.5697        -0.753      13
   2  -229.66784    248.589        0.5727        -1.574      13
   3  -229.69659     244.02        0.0879        -0.122      13
   4  -229.69567    244.664        0.1509         0.127      13
   5  -229.69926    244.455        0.0278         0.033      13
   6  -229.69929    244.555        0.0074         0.035      13

VASP's OSZICAR for KV4AuO12, on the final 7×3×3 k-mesh:
       N       E                     dE             d eps       ncg     rms          rms(c)
DAV:   1    -0.235417495476E+03   -0.23542E+03   -0.11984E+01 11904   0.824E+01    0.155E+01
DAV:   2    -0.234411160805E+03    0.10063E+01   -0.13726E+01 11504   0.867E+01    0.224E+01
DAV:   3    -0.230098657018E+03    0.43125E+01   -0.93314E+00 11112   0.845E+01    0.464E+00
DAV:   4    -0.229890290660E+03    0.20837E+00   -0.13680E+00 11952   0.102E+01    0.373E+00
DAV:   5    -0.229756788749E+03    0.13350E+00   -0.89626E-02 11912   0.433E+00    0.222E+00
DAV:   6    -0.229699571471E+03    0.57217E-01   -0.81126E-02 11904   0.551E+00    0.819E-01
DAV:   7    -0.229702957052E+03   -0.33856E-02   -0.36653E-02 12200   0.311E+00    0.891E-01
DAV:   8    -0.229702536472E+03    0.42058E-03   -0.63179E-03 11920   0.104E+00    0.748E-01
DAV:   9    -0.229699206146E+03    0.33303E-02   -0.26802E-03 12200   0.813E-01    0.372E-01
DAV:  10    -0.229698290926E+03    0.91522E-03   -0.29488E-03 11920   0.777E-01    0.890E-02
DAV:  11    -0.229698317287E+03   -0.26360E-04   -0.36332E-04 12672   0.227E-01    0.479E-02
DAV:  12    -0.229698308090E+03    0.91961E-05   -0.30604E-05  7424   0.102E-01    0.376E-02
DAV:  13    -0.229698310924E+03   -0.28335E-05   -0.26592E-05  7576   0.564E-02
   1 F= -.22969831E+03 E0= -.22969831E+03  d E =-.160115E-98

KV2AuO7, as DFT relaxed it:
P-1; a 5.351, b 7.607, c 8.182, α 73.8, β 79.8, γ 84.9
K 2i 0.725 0.842 0.926
V 2i 0.799 0.874 0.416
V 2i 0.809 0.371 0.795
Au 2i 0.698 0.329 0.292
O 2i 0.897 0.101 0.375
O 2i 0.380 0.204 0.380
O 2i 0.621 0.883 0.276
O 2i 0.945 0.290 0.614
O 2i 0.510 0.561 0.205
O 2i 0.984 0.541 0.813
O 2i 0.192 0.804 0.034
K has 9 O at 2.76–3.00 Å; V has 4 O at 1.60–1.80 Å; Au has 4 O at 1.95–1.98 Å.

The relaxation of KV2AuO7 on the coarser k-mesh, printed by the script:
step   energy/eV  volume/Å³  force/(eV/Å)  pressure/GPa  cycles
   1  -303.17898    316.509        0.3081        -0.388      36
   2  -303.16399    310.216        0.3246         0.338      14
   3  -303.19946    314.446        0.0852         0.001      14
   4  -303.19982    314.271        0.0516         0.083      14
   5  -303.20172    314.585        0.0306        -0.011      13

VASP's OSZICAR for KV2AuO7, on the final 5×3×3 k-mesh:
       N       E                     dE             d eps       ncg     rms          rms(c)
DAV:   1    -0.303986663885E+03   -0.30399E+03   -0.49712E+00 10644   0.331E+01    0.793E+00
DAV:   2    -0.304331363144E+03   -0.34470E+00   -0.28156E+00 10420   0.435E+01    0.111E+01
DAV:   3    -0.303190945278E+03    0.11404E+01   -0.73336E-01 10468   0.277E+01    0.381E+00
DAV:   4    -0.303225491395E+03   -0.34546E-01   -0.16021E-01 10852   0.557E+00    0.175E+00
DAV:   5    -0.303208031744E+03    0.17460E-01   -0.50740E-02 10668   0.535E+00    0.800E-01
DAV:   6    -0.303201877103E+03    0.61546E-02   -0.11069E-02 10924   0.232E+00    0.298E-01
DAV:   7    -0.303201888025E+03   -0.10921E-04   -0.40165E-03 11132   0.687E-01    0.180E-01
DAV:   8    -0.303201893100E+03   -0.50753E-05   -0.44947E-04 10380   0.316E-01    0.112E-01
DAV:   9    -0.303201848560E+03    0.44540E-04   -0.91750E-05  7780   0.118E-01    0.706E-02
DAV:  10    -0.303201857934E+03   -0.93740E-05   -0.30779E-05  6188   0.740E-02    0.226E-02
DAV:  11    -0.303201859138E+03   -0.12043E-05   -0.12645E-05  4940   0.659E-02
   1 F= -.30320186E+03 E0= -.30320186E+03  d E =-.549118E-91

V2AgAuO7, as DFT relaxed it:
P-1; a 5.225, b 5.387, c 5.691, α 64.2, β 69.5, γ 87.5
V 2i 0.737 0.249 0.977
Ag 1h 0.500 0.500 0.500
Au 1b 0.000 0.000 0.500
O 2i 0.702 0.074 0.783
O 2i 0.248 0.976 0.701
O 2i 0.962 0.571 0.216
O 1e 0.500 0.500 0.000
V has 4 O at 1.62–1.81 Å; Ag has 6 O at 2.32–2.73 Å; Au has 4 O at 1.97–1.98 Å.

The relaxation of V2AgAuO7 on the coarser k-mesh, printed by the script:
step   energy/eV  volume/Å³  force/(eV/Å)  pressure/GPa  cycles
   1  -158.43864    134.529        0.2949        -0.634      10
   2  -158.42956     137.22        0.2901        -1.819      13
   3   -158.4669    133.462        0.1242         0.462      12
   4  -158.47136    133.987        0.0443        -0.089      12
   5  -158.47234    133.939        0.0135        -0.089      11

VASP's OSZICAR for V2AgAuO7, on the final 5×5×5 k-mesh:
       N       E                     dE             d eps       ncg     rms          rms(c)
DAV:   1    -0.159673489084E+03   -0.15967E+03   -0.38099E+00 16244   0.459E+01    0.818E+00
DAV:   2    -0.160268578056E+03   -0.59509E+00   -0.61691E+00 15372   0.666E+01    0.135E+01
DAV:   3    -0.158482466546E+03    0.17861E+01   -0.24141E+00 16100   0.523E+01    0.253E+00
DAV:   4    -0.158471541804E+03    0.10925E-01   -0.22885E-01 16412   0.475E+00    0.181E+00
DAV:   5    -0.158477184588E+03   -0.56428E-02   -0.27801E-02 16404   0.332E+00    0.660E-01
DAV:   6    -0.158472679188E+03    0.45054E-02   -0.56390E-03 16532   0.174E+00    0.202E-01
DAV:   7    -0.158472431020E+03    0.24817E-03   -0.21222E-03 16172   0.913E-01    0.841E-02
DAV:   8    -0.158472400288E+03    0.30733E-04   -0.25516E-04 16572   0.276E-01    0.617E-02
DAV:   9    -0.158472391573E+03    0.87141E-05   -0.37092E-05 13164   0.587E-02    0.299E-02
DAV:  10    -0.158472388902E+03    0.26719E-05   -0.25592E-06  6876   0.501E-02
   1 F= -.15847239E+03 E0= -.15847239E+03  d E =-.900634E-45

KVO3, as DFT relaxed it:
Pbcm; a 5.114, b 10.578, c 5.612, α 90.0, β 90.0, γ 90.0
K 4d 0.062 0.896 0.750
V 4d 0.472 0.159 0.750
O 4d 0.399 0.518 0.750
O 4d 0.850 0.649 0.750
O 4c 0.587 0.250 0.000
K has 8 O at 2.69–3.05 Å; V has 4 O at 1.64–1.80 Å.

The relaxation of KVO3 on the coarser k-mesh, printed by the script:
step   energy/eV  volume/Å³  force/(eV/Å)  pressure/GPa  cycles
   1  -216.53101    313.256        0.6052        -2.614      12
   2  -216.55846    307.031        0.5983        -2.013      12
   3  -216.58873     301.54        0.0584         0.269      12
   4  -216.59528    303.943        0.1029           0.2      14
   5  -216.59737    303.601         0.007        -0.043      12

VASP's OSZICAR for KVO3, on the final 5×4×2 k-mesh:
       N       E                     dE             d eps       ncg     rms          rms(c)
DAV:   1    -0.217160517352E+03   -0.21716E+03   -0.38063E+00  6968   0.267E+01    0.589E+00
DAV:   2    -0.217344032705E+03   -0.18352E+00   -0.20704E+00  7240   0.354E+01    0.749E+00
DAV:   3    -0.216592611681E+03    0.75142E+00   -0.55094E-01  7064   0.220E+01    0.104E+00
DAV:   4    -0.216597736408E+03   -0.51247E-02   -0.10742E-01  7544   0.240E+00    0.377E-01
DAV:   5    -0.216597935530E+03   -0.19912E-03   -0.56964E-03  7544   0.712E-01    0.203E-01
DAV:   6    -0.216597802747E+03    0.13278E-03   -0.10986E-03  7408   0.432E-01    0.839E-02
DAV:   7    -0.216597790719E+03    0.12028E-04   -0.17427E-04  6392   0.127E-01    0.337E-02
DAV:   8    -0.216597784357E+03    0.63614E-05   -0.35281E-05  5024   0.103E-01    0.127E-02
DAV:   9    -0.216597783509E+03    0.84827E-06   -0.43647E-06  3360   0.512E-02
   1 F= -.21659778E+03 E0= -.21659778E+03  d E =-.485113E-51

VAgO3, as DFT relaxed it:
Cm; a 17.868, b 3.558, c 7.945, α 90.0, β 104.5, γ 90.0
V 2a 0.679 0.000 0.561
V 2a 0.627 0.500 0.224
V 2a 0.820 0.500 0.436
V 2a 0.869 0.000 0.774
Ag 2a 0.746 0.000 0.041
Ag 2a 0.000 0.000 0.501
Ag 2a 0.547 0.000 0.863
Ag 2a 0.950 0.500 0.133
O 2a 0.847 0.500 0.710
O 2a 0.761 0.500 0.234
O 2a 0.591 0.000 0.594
O 2a 0.877 0.000 0.989
O 2a 0.650 0.000 0.283
O 2a 0.621 0.500 0.009
O 2a 0.689 0.500 0.492
O 2a 0.739 0.000 0.758
O 2a 0.808 0.000 0.498
O 2a 0.534 0.500 0.234
O 2a 0.962 0.000 0.764
O 2a 0.908 0.500 0.405
V has 5 O at 1.66–2.18 Å, not counting any longer bonds; Ag has 4 to 6 O at 2.22–2.48 Å.

The relaxation of VAgO3 on the coarser k-mesh, printed by the script:
step   energy/eV  volume/Å³  force/(eV/Å)  pressure/GPa  cycles
   1   -245.2705    248.927        0.5866        -3.143      11
   2  -245.32402    244.509        0.0504        -0.083      15
   3  -245.32441    244.435        0.0354         0.109      15
   4  -245.32481    244.462         0.005        -0.019      16

VASP's OSZICAR for VAgO3, on the final 7×3×3 k-mesh:
       N       E                     dE             d eps       ncg     rms          rms(c)
DAV:   1    -0.247117344156E+03   -0.24712E+03   -0.65812E+00 14640   0.356E+01    0.111E+01
DAV:   2    -0.250794135008E+03   -0.36768E+01   -0.13450E+01 14808   0.930E+01    0.163E+01
DAV:   3    -0.245502747798E+03    0.52914E+01   -0.33863E+00 14736   0.412E+01    0.429E+00
DAV:   4    -0.245345306244E+03    0.15744E+00   -0.64907E-01 15056   0.100E+01    0.167E+00
DAV:   5    -0.245328924999E+03    0.16381E-01   -0.16411E-01 14720   0.503E+00    0.864E-01
DAV:   6    -0.245324583965E+03    0.43410E-02   -0.43493E-02 14896   0.356E+00    0.508E-01
DAV:   7    -0.245322736810E+03    0.18472E-02   -0.94887E-03 15024   0.144E+00    0.301E-01
DAV:   8    -0.245322597167E+03    0.13964E-03   -0.32018E-03 14832   0.938E-01    0.179E-01
DAV:   9    -0.245322465819E+03    0.13135E-03   -0.77155E-04 14960   0.413E-01    0.114E-01
DAV:  10    -0.245322317064E+03    0.14876E-03   -0.29303E-04 14560   0.333E-01    0.313E-02
DAV:  11    -0.245322320887E+03   -0.38231E-05   -0.12391E-04 13768   0.104E-01    0.135E-02
DAV:  12    -0.245322324705E+03   -0.38174E-05   -0.59777E-06  6616   0.505E-02
   1 F= -.24532232E+03 E0= -.24532232E+03  d E =-.786777E-14

The lowest states of the two searches for V2AgAuO6, in the potential:
group  atoms  Å³/atom  meV/atom
P-1       20    13.77       0.0
P-1       20    13.97       2.4
C2/m      20    12.83       3.1
C2/m      10    13.88       4.9
C2/m      10    13.88       4.9
C2/m      10    13.76       6.0
C2/m      10    13.76       6.0
P-1       20    13.01       6.7
P-1       20    13.01       6.7
P-1       20    13.75       7.8
Cm        10    13.80       8.5
P-1       10    13.75       8.9

The lowest of them:
P-1; a 5.652, b 5.659, c 9.186, α 73.5, β 87.3, γ 77.8
V 2i 0.320 0.001 0.631
V 2i 0.824 0.514 0.633
Ag 2i 0.329 0.382 0.866
Au 2i 0.216 0.774 0.999
O 2i 0.631 0.841 0.595
O 2i 0.354 0.989 0.822
O 2i 0.846 0.197 0.366
O 2i 0.117 0.322 0.583
O 2i 0.910 0.455 0.824
O 2i 0.372 0.655 0.361
V has 5 O at 1.60–2.04 Å, not counting any longer bonds; Ag has 4 O at 2.34–2.74 Å; Au has 2 O at 1.97 Å; Ag–Au contacts of 2.77 Å.

The lowest states of the two searches for V3AgAu2O9, in the potential:
group  atoms  Å³/atom  meV/atom
P-1       60    13.87       0.0
P-1       60    13.84       0.5
P-1       60    13.84       0.5
P1        60    13.87       0.7
P-1       60    13.86       1.2
P1        60    13.87       1.3
P-1       60    13.87       1.9
P-1       60    13.84       2.0
P-1       60    13.96       3.9
P-1       30    13.96       4.5
P-1       60    13.90       4.5
P-1       30    13.82       4.5

The lowest of them:
P1; a 5.718, b 8.486, c 17.337, α 85.7, β 85.7, γ 83.9
V 0.485 0.844 0.682
V 0.530 0.156 0.318
V 0.151 0.513 0.683
V 0.220 0.811 0.315
V 0.794 0.189 0.685
V 0.863 0.487 0.317
V 0.921 0.743 0.184
V 0.094 0.258 0.817
V 0.566 0.418 0.187
V 0.763 0.928 0.816
V 0.252 0.072 0.184
V 0.449 0.582 0.813
Ag 0.008 0.000 0.500
Ag 0.763 0.113 0.070
Ag 0.251 0.887 0.930
Ag 0.008 0.500 0.001
Au 0.833 0.333 0.502
Au 0.508 0.000 0.500
Au 0.682 0.669 0.499
Au 0.181 0.668 0.498
Au 0.333 0.332 0.501
Au 0.508 0.501 0.000
Au 0.200 0.175 0.000
Au 0.815 0.826 0.000
O 0.887 0.165 0.588
O 0.430 0.175 0.419
O 0.925 0.640 0.683
O 0.090 0.361 0.317
O 0.705 0.981 0.705
O 0.458 0.696 0.317
O 0.585 0.826 0.582
O 0.128 0.836 0.412
O 0.556 0.305 0.683
O 0.770 0.044 0.320
O 0.396 0.638 0.701
O 0.983 0.685 0.295
O 0.229 0.491 0.582
O 0.786 0.510 0.418
O 0.245 0.956 0.680
O 0.309 0.019 0.295
O 0.032 0.316 0.705
O 0.619 0.363 0.299
O 0.664 0.387 0.089
O 0.023 0.288 0.915
O 0.329 0.534 0.184
O 0.686 0.467 0.817
O 0.164 0.866 0.202
O 0.851 0.134 0.798
O 0.368 0.063 0.087
O 0.647 0.937 0.913
O 0.007 0.182 0.181
O 0.321 0.131 0.816
O 0.803 0.542 0.207
O 0.540 0.790 0.792
O 0.992 0.712 0.085
O 0.351 0.614 0.911
O 0.694 0.869 0.184
O 0.008 0.818 0.819
O 0.475 0.210 0.208
O 0.212 0.458 0.793
V has 5 O at 1.58–2.02 Å, not counting any longer bonds; Ag has 2 or 4 O at 2.17–2.79 Å; Au has 2 O at 1.98–2.04 Å; Ag–Au contacts of 2.78–2.79 Å.

The lowest states of the two searches for V6AgAu5O18, in the potential:
group  atoms  Å³/atom  meV/atom
P-1       30    13.93       0.0
P-1       60    13.93       0.2
P-1       60    13.94       0.8
P-1       60    13.93       0.9
P1        60    13.94       0.9
P-1       30    13.95       1.1
P1        30    14.17      12.3
P1        60    12.57      13.0
P1        60    12.57      13.9
P1        60    12.53      14.1
P1        60    12.56      14.4
P1        60    12.59      14.5

The lowest of them:
P-1; a 5.818, b 8.471, c 8.818, α 97.8, β 101.4, γ 96.4
V 2i 0.887 0.068 0.632
V 2i 0.459 0.604 0.371
V 2i 0.222 0.735 0.632
Ag 1c 0.000 0.500 0.000
Au 1e 0.500 0.500 0.000
Au 2i 0.669 0.832 0.999
Au 2i 0.168 0.832 0.000
O 2i 0.673 0.464 0.826
O 2i 0.975 0.862 0.165
O 2i 0.306 0.280 0.629
O 2i 0.113 0.933 0.593
O 2i 0.230 0.740 0.409
O 2i 0.361 0.800 0.835
O 2i 0.989 0.621 0.636
O 2i 0.658 0.951 0.638
O 2i 0.438 0.595 0.591
V has 5 O at 1.58–1.98 Å, not counting any longer bonds; Ag has 2 O at 2.16 Å; Au has 2 O at 2.00–2.03 Å.

The lowest states of the two searches for KV3Au2O9, in the potential:
group  atoms  Å³/atom  meV/atom
P-1       30    15.02       0.0
P-1       30    15.62       3.7
P-1       30    16.14       6.5
P1        30    16.11       6.8
P1        30    15.76       8.5
P1        60    16.39       8.6
P1        30    16.45       8.7
P1        30    16.06       8.9
P1        30    17.43      10.8
P-1       30    16.71      11.7
P-1       30    16.68      12.8
P1        30    15.84      13.0

The lowest of them:
P-1; a 6.445, b 8.213, c 9.004, α 74.7, β 84.8, γ 78.8
K 2i 0.524 0.885 0.782
V 2i 0.599 0.617 0.167
V 2i 0.372 0.665 0.530
V 2i 0.993 0.352 0.145
Au 2i 0.104 0.222 0.689
Au 1b 0.000 0.000 0.500
Au 1a 0.000 0.000 0.000
O 2i 0.146 0.365 0.271
O 2i 0.354 0.190 0.818
O 2i 0.161 0.427 0.960
O 2i 0.955 0.859 0.861
O 2i 0.872 0.224 0.553
O 2i 0.404 0.663 0.055
O 2i 0.513 0.810 0.509
O 2i 0.721 0.369 0.260
O 2i 0.465 0.558 0.370
K has 7 O at 2.62–3.11 Å; V has 5 O at 1.60–2.01 Å, not counting any longer bonds; Au has 2 O at 1.99–2.03 Å.

The lowest states of the two searches for KV6Au5O18, in the potential:
group  atoms  Å³/atom  meV/atom
P1        30    13.13       0.0
P1        60    15.79      11.6
P1        60    15.76      11.9
P1        60    15.68      12.8
P-1       60    16.23      13.1
P1        60    15.57      13.1
P1        60    15.27      13.7
C2/c      60    15.60      13.8
C2/c      60    15.60      13.8
P1        60    16.21      13.9
P-1       60    15.73      15.0
C2        60    16.21      15.8

The lowest of them:
P1; a 6.950, b 8.430, c 8.495, α 62.1, β 67.8, γ 67.4
K 0.548 0.484 0.455
V 0.315 0.980 0.651
V 0.043 0.366 0.642
V 0.956 0.673 0.326
V 0.680 0.055 0.318
V 0.658 0.353 0.949
V 0.338 0.684 0.018
Au 0.162 0.359 0.982
Au 0.498 0.018 0.984
Au 0.827 0.024 0.646
Au 0.172 0.007 0.323
Au 0.835 0.677 0.986
O 0.363 0.440 0.032
O 0.302 0.269 0.614
O 0.687 0.388 0.736
O 0.345 0.927 0.893
O 0.961 0.311 0.897
O 0.311 0.765 0.724
O 0.034 0.101 0.693
O 0.961 0.934 0.276
O 0.373 0.064 0.398
O 0.019 0.602 0.558
O 0.625 0.971 0.570
O 0.982 0.435 0.411
O 0.695 0.763 0.358
O 0.632 0.595 0.937
O 0.033 0.725 0.072
O 0.685 0.270 0.245
O 0.307 0.652 0.231
O 0.652 0.109 0.074
K has 6 O at 2.53–2.78 Å; V has 5 O at 1.63–2.09 Å, not counting any longer bonds; Au has 2 O at 2.01–2.03 Å; V–V contacts of 2.79 Å.

The lowest states of the two searches for KV2AuO7, in the potential:
group  atoms  Å³/atom  meV/atom
P-1       22    14.39       0.0
P-1       22    14.38       0.0
P21/m     22    14.92       1.2
P21/m     22    14.93       1.2
Cc        22    14.78       1.6
Cc        22    14.78       1.6
P-1       22    14.67       2.1
P-1       22    14.67       2.1
P21       22    15.16       5.3
P21       22    15.16       5.3
P-1       22    14.00       7.6
P-1       22    15.20       9.0

The lowest of them:
P-1; a 5.382, b 7.604, c 8.225, α 73.2, β 79.4, γ 84.8
K 2i 0.730 0.837 0.925
V 2i 0.801 0.875 0.419
V 2i 0.809 0.369 0.794
Au 2i 0.698 0.331 0.292
O 2i 0.896 0.104 0.376
O 2i 0.382 0.205 0.377
O 2i 0.627 0.881 0.279
O 2i 0.941 0.289 0.613
O 2i 0.510 0.562 0.204
O 2i 0.987 0.538 0.810
O 2i 0.193 0.807 0.035
K has 9 O at 2.77–3.08 Å; V has 4 O at 1.60–1.81 Å; Au has 4 O at 1.94–1.97 Å.

The lowest states of the two searches for V2AgAuO7, in the potential:
group  atoms  Å³/atom  meV/atom
P-1       11    12.23       0.0
P-1       11    12.23       0.0
P-1       22    13.21       2.7
P-1       44    14.26       6.4
P-1       44    14.26       6.4
P1        22    14.24       6.5
P1        22    14.24       6.5
P-1       44    14.24       6.7
P-1       44    14.24       6.7
P-1       22    14.46       7.7
P-1       44    13.19       8.2
P-1       44    14.38       8.6

The lowest of them:
P-1; a 5.310, b 5.363, c 5.664, α 63.6, β 69.7, γ 87.0
V 2i 0.728 0.239 0.985
Ag 1h 0.500 0.500 0.500
Au 1b 0.000 0.000 0.500
O 2i 0.701 0.068 0.782
O 2i 0.250 0.990 0.691
O 2i 0.978 0.580 0.205
O 1e 0.500 0.500 0.000
V has 4 O at 1.61–1.81 Å; Ag has 8 O at 2.44–2.83 Å; Au has 4 O at 1.97–1.98 Å.

The lowest states of the two searches for KV4AuO12, in the potential:
group  atoms  Å³/atom  meV/atom
P-1       18    13.54       0.0
P-1       18    13.54       0.0
C2/c      36    13.50       0.7
C2/c      36    13.50       0.7
P-1       36    13.75       8.7
P-1       36    13.74       8.7
P-1       36    14.86       9.0
C2/c      36    14.48      11.3
C2/m      18    14.51      11.3
C2/m      18    14.51      11.3
P21/c     36    14.44      11.4
P21/c     36    14.34      11.4

The lowest of them:
P-1; a 3.635, b 7.373, c 9.314, α 96.5, β 99.9, γ 92.8
K 1f 0.500 0.000 0.500
V 2i 0.335 0.322 0.243
V 2i 0.832 0.641 0.189
Au 1a 0.000 0.000 0.000
O 2i 0.424 0.338 0.417
O 2i 0.796 0.763 0.039
O 2i 0.262 0.081 0.202
O 2i 0.921 0.781 0.337
O 2i 0.821 0.375 0.204
O 2i 0.328 0.570 0.177
K has 8 O at 2.70–2.90 Å; V has 5 O at 1.59–1.99 Å, not counting any longer bonds; Au has 4 O at 1.96–1.97 Å.

The lowest states of the two searches for V4AgAuO12, in the potential:
group  atoms  Å³/atom  meV/atom
P21/c     36    13.06       0.0
P-1       18    13.14       0.6
P-1       18    13.14       0.6
P-1       18    13.66       5.5
P1        18    13.33       6.1
P1        18    13.33       6.1
P-1       36    13.32       6.3
P21       36    13.36       6.6
P1        36    13.15       8.0
P21/c     36    11.69       8.2
P-1       18    13.13       8.4
P-1       18    11.61      11.1

The lowest of them:
P21/c; a 9.605, b 3.606, c 15.173, α 90.0, β 116.5, γ 90.0
V 4e 0.607 0.670 0.834
V 4e 0.882 0.028 0.167
Ag 2c 0.000 0.500 0.000
Au 2b 0.500 0.500 0.500
O 4e 0.783 0.847 0.348
O 4e 0.921 0.527 0.208
O 4e 0.544 0.176 0.805
O 4e 0.621 0.696 0.952
O 4e 0.912 0.020 0.070
O 4e 0.683 0.037 0.128
V has 5 O at 1.60–2.00 Å, not counting any longer bonds; Ag has 6 O at 2.38–2.49 Å; Au has 4 O at 1.96 Å.

The lowest states of the two searches for V3AuO9, in the potential:
group  atoms  Å³/atom  meV/atom
Pc        26    13.08       0.0
Pc        26    13.08       0.0
P21       26    13.06       6.4
P21       26    13.06       6.4
P21       26    13.70       8.7
P21       26    13.71       8.7
P-1       26    13.05       9.0
P-1       26    13.05       9.0
P-1       52    13.02       9.0
P-1       52    13.03       9.0
P-1       26    13.04       9.2
P-1       26    13.03       9.2

The lowest of them:
P1; a 5.921, b 7.005, c 8.450, α 90.0, β 90.0, γ 76.0
V 0.913 0.663 0.705
V 0.912 0.163 0.796
V 0.482 0.981 0.791
V 0.532 0.021 0.312
V 0.532 0.521 0.189
V 0.482 0.481 0.710
Au 0.113 0.362 0.253
Au 0.113 0.862 0.248
O 0.968 0.688 0.524
O 0.968 0.188 0.976
O 0.836 0.913 0.790
O 0.779 0.946 0.204
O 0.836 0.413 0.710
O 0.779 0.446 0.297
O 0.609 0.041 0.491
O 0.426 0.954 0.971
O 0.446 0.274 0.212
O 0.561 0.229 0.792
O 0.609 0.541 0.010
O 0.426 0.454 0.530
O 0.561 0.728 0.709
O 0.446 0.774 0.288
O 0.195 0.571 0.791
O 0.165 0.600 0.148
O 0.165 0.100 0.352
O 0.195 0.071 0.710
V has 5 O at 1.58–2.14 Å, not counting any longer bonds; Au has 4 O at 1.95–1.98 Å.
